# The study of a defect in HSE06 for F1-1: Sr2SnB12O21

Its self-consistent runs, the preliminary ones and those for corrections included. Energies and band edges depend on the cutoff and k-points, and different programs and functionals share no zero. A gap that is reported also takes in k-points off these meshes
| Program | Functional | Cutoff (eV) | Cell | Å³/atom | k-points | Energy (eV) | Band edges on its mesh (eV) | Pressure (GPa) | Largest force (eV/Å) |
| --- | --- | --- | --- | --- | --- | --- | --- | --- | --- |
| Our DFT code | r2scan+rvv10 | 500 | Sr2Sn1B12O21 | 8.417 | 19 | −26997.44477 | 8.0632 13.2472 | −0.161 | 0.0753 |
| Our DFT code | r2scan+rvv10 | 500 | Sr2Sn1B12O21 | 8.415 | 19 | −26997.44590 | 8.0810 13.2634 | −0.006 | 0.0046 |
| Our DFT code | r2scan+rvv10 | 500 | Sr2Sn1B12O21 | 8.415 | 74 | −26997.44587 | 8.0995 13.1554 | −0.006 | 0.0046 |
| Our DFT code | r2scan (the frozen core as stored) | 500 | Sr2Sn1B12O21 | 8.415 | 19 | −27008.95625 | 8.0855 13.3068 | 1.114 | 0.0566 |
| Our DFT code | r2scan (the frozen core as stored) | 500 | Sr2Sn1B12O21 | 8.415 | 74 | −27008.95623 | 8.1037 13.2006 | 1.115 | 0.0568 |
| Our DFT code | r2scan (the frozen core as stored) | 500 | Sr2Sn1B12O21 | 8.415 | 74 | −27008.95623 | 8.1037 13.2006 |  |  |
| Our DFT code | hse06 (the frozen core as stored) | 500 | Sr2Sn1B12O21 | 8.415 | 10 | −26944.94877 | 7.4785 13.5425 |  |  |
| Our DFT code | r2scan (the frozen core as stored) | 500 | Sr2Sn1B12O21 | 8.415 | 38 | −27008.95624 | 8.0941 13.2416 | 1.115 | 0.0567 |
| VASP | r2scan | 420 | Sr2Sn1B12O21 | 8.415 | 38 | −364.88533 |  | −1.157 | 0.0535 |
| VASP | r2scan+rvv10 | 420 | Sr2Sn1B12O21 | 8.415 | 38 | −360.38698 |  | −2.348 | 0.0724 |
| Our DFT code | r2scan | 500 | Sr2Sn1B12O21 | 8.415 | 19 | −27008.92739 | 8.0902 13.3099 | 1.230 | 0.0482 |
| Our DFT code | r2scan | 500 | Sr2Sn1B12O21 | 8.415 | 74 | −27008.92736 | 8.1084 13.2035 | 1.230 | 0.0482 |
| Our DFT code | r2scan | 500 | Sr2Sn1B12O21 | 8.415 | 19 | −27008.92739 | 8.0902 13.3099 |  |  |

Its other runs
| Program | Run | Functional | Cutoff or basis | Atoms | k-mesh | Charge | Energy (eV) | Levels round the gap (eV) |
| --- | --- | --- | --- | --- | --- | --- | --- | --- |
| VASP | supercell | pbesol | 420 eV | 108 | one point |  | −882.92300 | 3.916 3.925 8.739 8.874 |
| VASP | supercell | pbesol | 420 eV | 107 | one point | +2 | −884.11426 | 3.886 3.969 8.232 8.707 |
| VASP | supercell | pbesol | 420 eV | 107 | one point | +2 | −883.77930 | 3.878 3.997 8.058 8.660 |
| VASP | supercell | pbesol | 420 eV | 107 | one point | +2 | −883.99722 | 3.701 3.864 8.306 8.477 |
| VASP | supercell | pbesol | 420 eV | 107 | one point |  | −871.16282 | 3.916 4.529 8.679 8.850 |
| VASP | supercell | pbesol | 420 eV | 107 | one point |  | −871.16372 | 3.932 4.501 8.685 8.843 |
| VASP | supercell | pbesol | 420 eV | 107 | one point |  | −871.16501 | 3.928 4.527 8.686 8.840 |
| VASP | supercell | pbesol | 420 eV | 107 | one point | +1 | −877.09573 | 3.909 5.932 8.685 8.796; 3.851 3.911 7.304 8.700 |
| VASP | supercell | pbesol | 420 eV | 107 | one point | +1 | −877.08992 | 3.900 5.925 8.694 8.778; 3.850 3.901 7.293 8.703 |
| VASP | supercell | pbesol | 420 eV | 107 | one point | +1 | −876.00688 | 3.921 6.900 8.635 8.851; 3.904 3.946 7.982 8.659 |
| VASP | supercell | r2scan+rvv10 | 420 eV | 108 | one point |  | −1081.19828 | 4.004 4.016 9.280 9.423 |
| VASP | supercell | r2scan+rvv10 | 420 eV | 107 | one point | +2 | −1082.11814 | 3.993 4.068 8.709 9.268 |
| VASP | supercell | r2scan+rvv10 | 420 eV | 107 | one point |  | −1068.48086 | 4.018 4.567 9.230 9.397 |
| VASP | supercell | r2scan+rvv10 | 420 eV | 107 | one point | +1 | −1074.83738 | 3.997 5.991 9.224 9.316; 3.949 4.000 8.030 9.250 |
| VASP | supercell | hse06 | 420 eV | 107 | one point | +2 | −1013.29473 | 3.417 3.500 9.137 9.562 |
| VASP | supercell | hse06 | 420 eV | 108 | one point |  | −1013.32444 | 3.411 3.437 9.569 9.712 |
| VASP | supercell | hse06 | 420 eV | 107 | one point | +1 | −1005.83178 | 3.421 5.626 9.520 9.630; 3.364 3.424 8.245 9.541 |
| VASP | supercell | hse06 | 420 eV | 107 | one point |  | −999.48007 | 3.439 3.968 9.518 9.690 |
